# Local structure and the atoms' vibrations: RbVPo3, polymorph S2

The nominal charges in RbVPo3 are Rb +1, V +5 and Po -2.

Local structure and the atoms' vibrations of polymorph S2: near contacts, from PET-MAD's harmonic phonons
| Pair | Contacts in the primitive cell | Mean length (Å) | Static variance (Å²) | Thermal σ² at 20 K (Å²) | At 300 K | Range of lengths (Å) | Range of σ² at 300 K |
| --- | --- | --- | --- | --- | --- | --- | --- |
| V–V | 2 | 2.567 | 0.0001 | 0.0032 | 0.0098 | 2.557 to 2.576 | 0.0091 to 0.0105 |
| Rb–V from 4.55 Å | 12 | 4.839 | 0.0273 | 0.0066 | 0.0466 | 4.548 to 5.036 | 0.0297 to 0.0584 |
| Rb–V from 5.30 Å | 2 | 5.308 | 0.0001 | 0.0064 | 0.0450 | 5.299 to 5.316 | 0.0448 to 0.0452 |
| V–Po | 24 | 2.817 | 0.0036 | 0.0025 | 0.0085 | 2.736 to 2.902 | 0.0062 to 0.0114 |
| Rb–Po | 36 | 3.953 | 0.0346 | 0.0054 | 0.0437 | 3.668 to 4.362 | 0.0212 to 0.0855 |
| Po–Po | 12 | 3.256 | 0.0007 | 0.0020 | 0.0119 | 3.221 to 3.297 | 0.0107 to 0.0139 |

The atoms' vibrations in S2, where β is the reduced partition function ratio for a nominal isotope one unit heavier than the element's mean mass
| Element | Kinetic energy at 300 K (meV) | Mean force constant (N/m) | 1000 ln β per mass unit at 300 K | At 600 K |
| --- | --- | --- | --- | --- |
| V | 41.53 | 113 | 2.05 | 0.52 |
| Rb | 39.06 | 19 | 0.13 | 0.03 |
| Po | 39.19 | 69 | not calculated | not calculated |

Limits and warnings
The motion is harmonic, so the peaks are symmetric. These values have no error bar of their own. In a shaken cell the potential's harmonic forces are 0.76 times r²SCAN+rVV10's, and σ² goes as the inverse square root of that ratio when cold and as its inverse when hot.
For these phonons DFT's structure of S2 was relaxed afresh in PET-MAD, which changed it by 5.3% in volume and up to 0.46 Å in an atom's place. The phonons are those of the result, which can differ from the search's structure too.
In S2 45% of the rms force at 600 K isn't harmonic, so its values at that temperature and above are rough.
No separate long-range electric term is added to the phonons, so the splitting of longitudinal from transverse optical modes is missing at Γ and rough near it.
No neutron scattering length is tabulated for Po in pymatgen, so no G(r) is given for neutrons.

Potential
The potential here is PET-MAD (pet-mad-s v1.6.0), an open one that learned r²SCAN and covers these elements. It has no spin–orbit coupling, and no bar covers that. Po is given a mass of 208.98, and the heat and damage of radioactive decay are left out.

Wall time and hardware
The phonons and the pair distributions, in PET-MAD, for S2 (20 atoms in the cell): 176 s on 60 CPU cores, of which the potential used 32.
